# A search for the first reaction for S7: SrSn3PbTe9

Its self-consistent runs, the preliminary ones and those for corrections included. Energies and band edges depend on the cutoff and k-points, and different programs and functionals share no zero
| Program | Functional | Cutoff (eV) | Cell | Å³/atom | k-points | Energy (eV) | Pressure (GPa) | Largest force (eV/Å) |
| --- | --- | --- | --- | --- | --- | --- | --- | --- |
| VASP | r2scan+rvv10 (spin) | 500 | Sn3Te4 | 33.362 | 5 | −175.69430 |  | 0.2524 |
| VASP | r2scan+rvv10 | 600 | Sn3Te4 | 31.983 | 8 | −175.70281 | −0.030 | 0.0099 |
| VASP | r2scan+rvv10 | 600 | Sn3Te4 | 31.983 | 30 | −175.67772 | 0.106 | 0.1061 |
| VASP | r2scan+rvv10 (spin) | 500 | Sr1Te1 | 37.792 | 8 | −48.85987 |  | 0.0000 |
| VASP | r2scan+rvv10 | 600 | Sr1Te1 | 37.225 | 8 | −48.86227 | −0.003 | 0.0000 |
| VASP | r2scan+rvv10 | 600 | Sr1Te1 | 37.225 | 20 | −48.87360 | −0.071 | 0.0000 |
| VASP | r2scan+rvv10 (spin) | 500 | Sn1Te5Pb4 | 34.786 | 4 | −377.39932 |  | 0.1101 |
| VASP | r2scan+rvv10 | 600 | Sn1Te5Pb4 | 33.585 | 4 | −377.48116 | −0.010 | 0.0070 |
| VASP | r2scan+rvv10 | 600 | Sn1Te5Pb4 | 33.585 | 14 | −377.29503 | 0.330 | 0.0281 |
| VASP | r2scan+rvv10 | 600 | C1O2 | 650.000 | 1 | −25.19194 | −0.000 | 0.0065 |
| VASP | r2scan+rvv10 | 600 | C1O2 | 650.000 | 1 | −25.19194 | −0.000 | 0.0066 |
| VASP | r2scan+rvv10 (spin) | 500 | C4O8 | 17.268 | 4 | −101.83379 |  | 0.3835 |
| VASP | r2scan+rvv10 | 600 | C4O8 | 13.412 | 4 | −102.13508 | −0.073 | 0.0234 |
| VASP | r2scan+rvv10 | 600 | C4O8 | 13.446 | 4 | −102.13466 | −0.009 | 0.0006 |
| VASP | r2scan+rvv10 | 600 | C4O8 | 13.446 | 15 | −102.13500 | −0.185 | 0.0004 |
| VASP | r2scan+rvv10 (spin) | 500 | C4O8 | 14.733 | 6 | −102.00402 |  | 0.3249 |
| VASP | r2scan+rvv10 | 600 | C4O8 | 13.441 | 4 | −102.13432 | −0.038 | 0.0099 |
| VASP | r2scan+rvv10 | 600 | C4O8 | 13.441 | 15 | −102.13514 | −0.208 | 0.0097 |
| VASP | r2scan+rvv10 (spin) | 500 | C2O4 | 14.759 | 18 | −50.96311 |  | 0.3321 |
| VASP | r2scan+rvv10 | 600 | C2O4 | 13.429 | 15 | −51.01568 | −0.078 | 0.0307 |
| VASP | r2scan+rvv10 | 600 | C2O4 | 13.429 | 60 | −51.01582 | −0.232 | 0.0301 |
| VASP | r2scan+rvv10 (spin) | 500 | Sr4C4O12 | 12.900 | 10 | −236.97039 |  | 0.2003 |
| VASP | r2scan+rvv10 | 600 | Sr4C4O12 | 12.672 | 8 | −237.03718 | 0.018 | 0.0065 |
| VASP | r2scan+rvv10 | 600 | Sr4C4O12 | 12.672 | 24 | −237.03838 | −0.060 | 0.0082 |
| VASP | r2scan+rvv10 (spin) | 500 | Sn7Te10 | 32.587 | 5 | −426.62160 |  | 0.2910 |
| VASP | r2scan+rvv10 | 600 | Sn7Te10 | 31.490 | 5 | −426.76500 | −0.048 | 0.0054 |
| VASP | r2scan+rvv10 | 600 | Sn7Te10 | 31.490 | 14 | −426.65153 | 0.007 | 0.1332 |
| VASP | r2scan+rvv10 | 600 | Sn7Te10 | 31.928 | 14 | −426.73567 | 0.035 | 0.0258 |
| VASP | r2scan+rvv10 (spin) | 500 | Te1Pb1 | 34.995 | 8 | −81.78217 |  | 0.0000 |
| VASP | r2scan+rvv10 | 600 | Te1Pb1 | 34.299 | 8 | −81.78840 | 0.060 | 0.0000 |
| VASP | r2scan+rvv10 | 600 | Te1Pb1 | 34.299 | 20 | −81.79851 | 0.003 | 0.0000 |
| VASP | r2scan+rvv10 (spin) | 500 | Sn4Te5 | 32.768 | 5 | −225.82507 |  | 0.0336 |
| VASP | r2scan+rvv10 | 600 | Sn4Te5 | 31.645 | 7 | −225.88027 | −0.003 | 0.0046 |
| VASP | r2scan+rvv10 | 600 | Sn4Te5 | 31.645 | 27 | −225.80692 | 0.174 | 0.1359 |
